# Local structure and the atoms' vibrations: K2Ca2Ge3F18, polymorph S49

The nominal charges in K2Ca2Ge3F18 are K +1, Ca +2, Ge +4 and F -1.

Local structure and the atoms' vibrations of polymorph S49: near contacts, from the learned potential's harmonic phonons
| Pair | Contacts in the primitive cell | Mean length (Å) | Static variance (Å²) | Thermal σ² at 20 K (Å²) | At 300 K | Range of lengths (Å) | Range of σ² at 300 K |
| --- | --- | --- | --- | --- | --- | --- | --- |
| K–F | 30 | 2.771 | 0.0314 | 0.0084 | 0.0374 | 2.451 to 3.073 | 0.0087 to 0.0815 |
| Ca–F | 30 | 2.356 | 0.0089 | 0.0048 | 0.0132 | 2.245 to 2.591 | 0.0065 to 0.0453 |
| Ge–F | 36 | 1.788 | 0.0005 | 0.0019 | 0.0023 | 1.737 to 1.835 | 0.0018 to 0.0028 |

The atoms' vibrations in S49, where β is the reduced partition function ratio for a nominal isotope one unit heavier than the element's mean mass
| Element | Kinetic energy at 300 K (meV) | Mean force constant (N/m) | 1000 ln β per mass unit at 300 K | At 600 K |
| --- | --- | --- | --- | --- |
| F | 48.76 | 166 | 19.31 | 5.19 |
| K | 40.09 | 41 | 1.26 | 0.32 |
| Ca | 42.83 | 133 | 3.82 | 0.98 |
| Ge | 49.03 | 658 | 5.38 | 1.46 |

Limits and warnings
The motion is harmonic, so the peaks are symmetric. These values have no error bar of their own.
In S49 60% of the rms force at 600 K isn't harmonic, so its values at that temperature and above are rough.
For K in S49 56% of the rms force isn't harmonic at 300 K, so that element's motion is rough from there.
No separate long-range electric term is added to the phonons, so the splitting of longitudinal from transverse optical modes is missing at Γ and rough near it.
The K–F shell has no clear end, as the next distance after 3.073 Å is 3.241 Å.

Wall time and hardware
The phonons, the pair distributions and the neutron spectra together, in the learned potential, for S49 (50 atoms in the cell): 110 s on one H100 and 20 CPU cores, both shared with up to five other calculations.


Relaxed in the learned potential, S49 has the same structure as S55, with no atom over 0.01 Å from its counterpart. So these
  values are that one structure's, and can't tell those polymorphs apart.